# Carrier masses: Si3SnGeO9, polymorph S736

The nominal charges in Si3SnGeO9 are Si +4, Sn +2, Ge +4 and O -2.

Band edges (VASP, r²SCAN without spin–orbit coupling; interpolated by BoltzTraP2)
| State | Share that it stands for at 300 K | k-points | Valence top (eV) | Conduction bottom (eV) | Gap (eV) | Fit's miss at held-out points (meV) |
| --- | --- | --- | --- | --- | --- | --- |
| S736 | 1.00 | 97 | 1.682 | 5.755 | 4.072 | 0.8 |

Effective masses at 300 K and a net doping of 10¹⁷ per cm³, in mₑ (BoltzTraP2; the conductivity mass is the harmonic mean of three perpendicular axes; k and [u v w], a lattice direction within 8°, refer to the cell that was run, which may be oblique and unlike the conventional one, and directions in round brackets are Cartesian in its frame; ± is the largest change with a tenth of the k-points left out)
| State | Carriers | Edge's character in the run that relaxed the cell | Edge at k | Valleys there, with spin | Band's width (eV) | Conductivity mass | Lightest | Heaviest | Density-of-states mass |
| --- | --- | --- | --- | --- | --- | --- | --- | --- | --- |
| S736 | holes | O p 54%, Sn s 24%, Sn p 17% | (0, 0, 0.5) | 2 | 0.19 | 17.9 ± 0.1 | 7.1 along [−1 0 0] | over 30 along [0 −1 −2] | 10 |
| S736 | electrons | Sn p 31%, O s 25%, O p 20%, Ge s 15% | (0, 0, 0.5) | 2 | 0.75 | 0.879 ± 0.002 | 0.75 along [−1 0 0] | 1.2 along (0.55, 0.00, 0.83) | 0.82 |

The undoped crystal, with the gap for atoms at rest widened by 2.47 eV, as the dielectric-dependent hybrid of r²SCAN widens it
| State | T (K) | Gap (eV) | N_c (per cm³) | N_v (per cm³) | Carriers of each kind (per cm³) |
| --- | --- | --- | --- | --- | --- |
| S736 | 300 | 6.54 | 1.9×10¹⁹ | 8.1×10²⁰ | 1.3×10⁻³⁵ |
| S736 | 600 | 6.54 | 7.6×10¹⁹ | 1.6×10²¹ | 1.1×10⁻⁷ |
| S736 | 900 | 6.54 | 1.9×10²⁰ | 2.2×10²¹ | 300 |

The doped crystal at 300 K with one time between collisions (none for a conductivity mass over 3, and no Hall factor across an axis with such a mass)
| State | Carriers | Hall factor at 10¹⁷, for a field along the lightest, middle and heaviest axes |
| --- | --- | --- |
| S736 | electrons | 1.04, 1.04, 1.03 |

No mobility from the Boltzmann equation
For holes: The holes' conductivity mass is over 3 electron masses, so they would go only about an atomic spacing between collisions, and band transport doesn't describe them.
For electrons: It would need the static permittivity and the elastic constants of this cell from DFT.

Wall time and hardware
VASP, r²SCAN, the density and the bands at 97 k-points, with their fit; 28 atoms; 754 s on 16 CPUs (AMD EPYC)
BoltzTraP2, four fits of the bands with their transport sums; 28 atoms; 7 s on 4 CPUs (AMD EPYC)
BoltzTraP2, one fit with the sums for the Hall factor; 28 atoms; 3 s on 16 CPUs (AMD EPYC)
